# The study of a defect in HSE06 for F1-1: Li4MgN2O8

Its self-consistent runs, the preliminary ones and those for corrections included. Energies and band edges depend on the cutoff and k-points, and different programs and functionals share no zero. A gap that is reported also takes in k-points off these meshes
| Program | Functional | Cutoff (eV) | Cell | Å³/atom | k-points | Energy (eV) | Band edges on its mesh (eV) | Pressure (GPa) | Largest force (eV/Å) |
| --- | --- | --- | --- | --- | --- | --- | --- | --- | --- |
| Our DFT code | r2scan+rvv10 | 500 | Li16Mg4N8O32 | 9.454 | 10 | −32249.35561 | 4.0802 6.0248 | −0.008 | 0.0653 |
| Our DFT code | r2scan+rvv10 | 500 | Li16Mg4N8O32 | 9.443 | 10 | −32249.36078 | 4.0960 6.0241 | 0.002 | 0.0022 |
| Our DFT code | r2scan+rvv10 | 500 | Li16Mg4N8O32 | 9.443 | 37 | −32249.36066 | 4.0960 6.0235 | 0.002 | 0.0023 |
| Our DFT code | r2scan (the frozen core as stored) | 500 | Li16Mg4N8O32 | 9.443 | 10 | −32263.29668 | 4.1121 6.0311 | 0.786 | 0.0710 |
| Our DFT code | r2scan (the frozen core as stored) | 500 | Li16Mg4N8O32 | 9.443 | 37 | −32263.29656 | 4.1121 6.0305 | 0.786 | 0.0710 |
| Our DFT code | r2scan (the frozen core as stored) | 500 | Li16Mg4N8O32 | 9.443 | 37 | −32263.29656 | 4.1121 6.0305 |  |  |
| Our DFT code | hse06 (the frozen core as stored) | 500 | Li16Mg4N8O32 | 9.443 | 7 | −32192.48512 | 3.3677 6.4990 |  |  |
| Our DFT code | r2scan (the frozen core as stored) | 500 | Li16Mg4N8O32 | 9.443 | 22 | −32263.29657 | 4.1121 6.0302 | 0.786 | 0.0710 |
| VASP | r2scan | 420 | Li16Mg4N8O32 | 9.443 | 22 | −403.89708 |  | −1.225 | 0.6492 |
| VASP | r2scan+rvv10 | 420 | Li16Mg4N8O32 | 9.443 | 22 | −395.98516 |  | −2.065 | 0.7127 |
| Our DFT code | r2scan | 500 | Li16Mg4N8O32 | 9.443 | 10 | −32263.26917 | 4.1136 6.0351 | 0.825 | 0.0598 |
| Our DFT code | r2scan | 500 | Li16Mg4N8O32 | 9.443 | 37 | −32263.26905 | 4.1136 6.0345 | 0.825 | 0.0598 |
| Our DFT code | r2scan | 500 | Li16Mg4N8O32 | 9.443 | 10 | −32263.26917 | 4.1136 6.0351 |  |  |
| Our DFT code | r2scan | 500 | Li16Mg4N8O32 | 9.443 | 16 | −32263.26912 | 4.1136 6.0351 |  |  |

Its other runs
| Program | Run | Functional | Cutoff or basis | Atoms | k-mesh | Charge | Energy (eV) | Levels round the gap (eV) |
| --- | --- | --- | --- | --- | --- | --- | --- | --- |
| VASP | supercell | pbesol | 420 eV | 120 | one point |  | −715.08702 | 1.756 1.901 3.430 3.522 |
| VASP | supercell | pbesol | 420 eV | 120 | one point | +1 | −719.60459 | 1.778 1.928 3.461 3.562 |
| VASP | supercell | pbesol | 420 eV | 120 | one point | +1 | −718.97040 | 1.790 1.940 3.259 3.416 |
| VASP | supercell | pbesol | 420 eV | 120 | one point | +1 | −718.06002 | 1.895 2.035 3.303 3.324 |
| VASP | supercell | pbesol | 420 eV | 120 | one point | -1 | −712.59917 | 1.857 3.533 3.623 3.718 |
| VASP | supercell | pbesol | 420 eV | 120 | one point | -1 | −712.60277 | 1.859 3.530 3.619 3.720 |
| VASP | supercell | pbesol | 420 eV | 120 | one point | -1 | −712.60080 | 1.847 3.534 3.624 3.722 |
| VASP | supercell | pbesol | 420 eV | 120 | one point | -1 | −712.60918 | 1.859 3.522 3.609 3.719 |
| VASP | supercell | pbesol | 420 eV | 120 | one point | -1 | −712.59814 | 1.851 3.530 3.621 3.717 |
| VASP | supercell | pbesol | 420 eV | 120 | one point |  | −716.14761 | 1.886 3.459 3.550 3.656; 1.734 1.888 3.551 3.649 |
| VASP | supercell | pbesol | 420 eV | 120 | one point |  | −716.14645 | 1.894 3.461 3.551 3.659; 1.740 1.895 3.554 3.650 |
| VASP | supercell | r2scan+rvv10 | 420 eV | 120 | one point |  | −792.08295 | 1.497 1.639 3.434 3.523 |
| VASP | supercell | r2scan+rvv10 | 420 eV | 120 | one point | +1 | −798.64769 | 1.516 1.655 3.466 3.571 |
| VASP | supercell distorted for a carrier | pbesol | 420 eV | 120 | one point | +1 | −718.97043 | 1.804 1.923 2.258 3.451 |
| VASP | supercell distorted for a carrier | pbesol | 420 eV | 120 | one point | +1 | −718.94875 | 1.821 1.922 2.192 3.466 |
| VASP | supercell distorted for a carrier | pbesol | 420 eV | 120 | one point | +1 | −718.93344 | 1.793 1.902 2.227 3.421 |
| VASP | supercell distorted for a carrier | r2scan+rvv10 | 420 eV | 120 | one point | +1 | −797.86518 | 1.576 1.664 1.947 3.437 |
| VASP | supercell | pbesol | 420 eV | 120 | one point | +1 | −719.60890 | 1.783 1.927 3.440 3.559 |
| VASP | supercell | hse06 | 420 eV | 120 | one point | +1 | −853.45778 | 0.777 0.912 3.946 4.062 |
| VASP | supercell | hse06 | 420 eV | 120 | one point |  | −849.16607 | 0.757 0.904 3.912 4.012 |
| VASP | supercell | hse06 | 420 eV | 120 | one point |  | −849.92068 | 0.784 2.959 3.977 4.058; 0.647 0.786 3.974 4.059 |
